# A search for the voltage window for S1: Ba2Ge3Br16

Its self-consistent runs, the preliminary ones and those for corrections included. Energies and band edges depend on the cutoff and k-points, and different programs and functionals share no zero
| Program | Functional | Cutoff (eV) | Cell | Å³/atom | k-points | Energy (eV) | Pressure (GPa) | Largest force (eV/Å) |
| --- | --- | --- | --- | --- | --- | --- | --- | --- |
| VASP | r2scan+rvv10 (spin) | 500 | Ba4Br8 | 34.482 | 6 | −244.60674 |  | 0.0300 |
| VASP | r2scan+rvv10 | 600 | Ba4Br8 | 33.642 | 6 | −244.63728 | 0.013 | 0.0061 |
| VASP | r2scan+rvv10 | 600 | Ba4Br8 | 33.642 | 16 | −244.64336 | 0.026 | 0.0075 |
| VASP | r2scan+rvv10 (spin) | 500 | Ge8Br32 | 37.024 | 2 | −552.25421 |  | 0.1219 |
| VASP | r2scan+rvv10 | 600 | Ge8Br32 | 33.612 | 2 | −552.56861 | −0.032 | 0.0029 |
| VASP | r2scan+rvv10 | 600 | Ge8Br32 | 33.612 | 4 | −552.57059 | −0.041 | 0.0062 |
| VASP | r2scan+rvv10 (spin) | 500 | Ge2Br6 | 37.975 | 10 | −110.28859 |  | 0.0698 |
| VASP | r2scan+rvv10 | 600 | Ge2Br6 | 34.538 | 7 | −110.35298 | 0.017 | 0.0130 |
| VASP | r2scan+rvv10 | 600 | Ge2Br6 | 34.538 | 28 | −110.35342 | 0.033 | 0.0132 |
| VASP | r2scan+rvv10 (spin) | 500 | Li1Br1 | 20.878 | 10 | −20.60768 |  | 0.0000 |
| VASP | r2scan+rvv10 | 600 | Li1Br1 | 20.242 | 8 | −20.60864 | 0.021 | 0.0000 |
| VASP | r2scan+rvv10 | 600 | Li1Br1 | 20.242 | 29 | −20.61835 | −0.082 | 0.0000 |
| VASP | r2scan+rvv10 (spin) | 500 | Li4Ge4Br12 | 29.498 | 6 | −246.74366 |  | 0.2063 |
| VASP | r2scan+rvv10 | 600 | Li4Ge4Br12 | 25.693 | 5 | −247.37210 | −0.026 | 0.0150 |
| VASP | r2scan+rvv10 | 600 | Li4Ge4Br12 | 25.649 | 5 | −247.37201 | 0.015 | 0.0111 |
| VASP | r2scan+rvv10 | 600 | Li4Ge4Br12 | 25.649 | 16 | −247.38007 | 0.079 | 0.0103 |
